# Thermodynamic integration for SiNi: In2Ni3Si3

Its self-consistent runs, the preliminary ones and those for corrections included. Energies and band edges depend on the program, functional, cutoff and k-points. VASP's pressures are less well converged than its energies
| Program | Functional | Cutoff (eV) | Cell | Å³/atom | k-points | Energy (eV) | Pressure (GPa) | Largest force (eV/Å) |
| --- | --- | --- | --- | --- | --- | --- | --- | --- |
| VASP | r2scan+rvv10 | 600 | Ni4Si4 | 11.814 | 96 | −88.19509 | 0.240 | 0.0241 |
| VASP | r2scan+rvv10 | 600 | Ni8Si8 | 12.412 | 50 | −168.65094 | 0.381 | 3.2800 |
| VASP | r2scan+rvv10 | 600 | Ni8Si8 | 11.742 | 46 | −175.79109 | 2.801 | 1.2394 |
| VASP | r2scan+rvv10 | 600 | Ni12Si12 | 12.484 | 38 | −253.43056 | −1.528 | 3.2075 |
| VASP | r2scan+rvv10 | 600 | Ni8Si8 | 11.978 | 50 | −174.16607 | 1.451 | 2.8852 |
| VASP | r2scan+rvv10 | 600 | Ni8Si8 | 13.464 | 50 | −168.72555 | −5.912 | 2.5966 |
| VASP | r2scan+rvv10 | 600 | Ni8Si8 | 12.246 | 46 | −174.57917 | −5.080 | 1.3876 |
| VASP | r2scan+rvv10 | 600 | Ni12Si12 | 12.360 | 38 | −260.72429 | −3.830 | 2.4927 |
| VASP | r2scan+rvv10 | 600 | Ni8Si8 | 12.076 | 50 | −174.58592 | −0.182 | 2.1075 |
| VASP | r2scan+rvv10 | 600 | Ni8Si8 | 13.797 | 50 | −168.98958 | −8.883 | 3.0046 |
| VASP | r2scan+rvv10 | 600 | Ni8Si8 | 12.292 | 46 | −174.61734 | −3.231 | 2.3655 |
| VASP | r2scan+rvv10 | 600 | Ni12Si12 | 11.999 | 38 | −263.56100 | −1.778 | 1.8667 |
| VASP | r2scan+rvv10 | 600 | Ni8Si8 | 11.786 | 50 | −174.90049 | 3.566 | 2.7918 |
| VASP | r2scan+rvv10 | 600 | Ni8Si8 | 11.773 | 50 | −175.72140 | 1.859 | 1.4721 |
| VASP | r2scan+rvv10 | 600 | Ni8Si8 | 12.781 | 46 | −167.92113 | −0.093 | 4.8235 |
| VASP | r2scan+rvv10 | 600 | Ni12Si12 | 12.486 | 38 | −262.44192 | −7.992 | 1.6908 |
| VASP | r2scan+rvv10 | 600 | Ni8Si8 | 13.489 | 50 | −168.67333 | −5.943 | 2.3778 |
| VASP | r2scan+rvv10 | 600 | Ni8Si8 | 13.817 | 50 | −168.81230 | −11.710 | 1.8083 |
| VASP | r2scan+rvv10 | 600 | Ni8Si8 | 12.970 | 46 | −170.80465 | −6.130 | 4.4717 |
